# Tests for magnetic moments: KH2Pb2AuO4

The nominal charges in KH2Pb2AuO4 are K +1, H +1, Pb +2, Au +1 and O -2.

Our DFT code, spin-polarised r²SCAN, polymorph F2 (state F2-1), seeded moments: parallel (some lines and columns)
Crystal: 20 atoms, lattice volume = 320.255 Å³
Starting moments: Σ|m| = 20 μB on 20 of 20 sites
SCF iter   1: F=-81699.055409 eV  dr2=1.99e1  M=0.000 μB ∫|m|=2.358 μB
SCF iter   2: F=-81705.391506 eV  dr2=8.01e0  M=0.000 μB ∫|m|=1.801 μB
SCF iter  11: F=-81708.874295 eV  dr2=2.12e-5  M=0.000 μB ∫|m|=0.027 μB
SCF iter  20: F=-81708.874372 eV  dr2=5.51e-12  M=0.000 μB ∫|m|=0.000 μB
SCF converged after 20 iterations
Magnetization: 0.0000 μB (82.0000 up, 82.0000 down)
Absolute magnetization: 0.0000 μB (∫|ρ↑−ρ↓|, with the PAW one-centre terms)
E sigma→0 (E₀):  -81708.874372 eV

Our DFT code, spin-polarised r²SCAN, polymorph F2 (state F2-1), seeded moments: opposed 1 (some lines and columns)
Crystal: 20 atoms, lattice volume = 320.255 Å³
Starting moments: Σ|m| = 20 μB on 20 of 20 sites
SCF iter   1: F=-81698.621121 eV  dr2=1.96e1  M=0.000 μB ∫|m|=3.565 μB
SCF iter   2: F=-81704.955398 eV  dr2=7.99e0  M=0.000 μB ∫|m|=2.908 μB
SCF iter  11: F=-81708.874302 eV  dr2=1.96e-5  M=0.000 μB ∫|m|=0.027 μB
SCF iter  20: F=-81708.874372 eV  dr2=1.05e-11  M=0.000 μB ∫|m|=0.000 μB
SCF converged after 20 iterations
Magnetization: 0.0000 μB (82.0000 up, 82.0000 down)
Absolute magnetization: 0.0000 μB (∫|ρ↑−ρ↓|, with the PAW one-centre terms)
E sigma→0 (E₀):  -81708.874372 eV

Our DFT code, spin-polarised r²SCAN, polymorph F2 (state F2-1), seeded moments: opposed 2 (some lines and columns)
Crystal: 20 atoms, lattice volume = 320.255 Å³
Starting moments: Σ|m| = 20 μB on 20 of 20 sites
SCF iter   1: F=-81698.796324 eV  dr2=1.95e1  M=0.000 μB ∫|m|=3.191 μB
SCF iter   2: F=-81705.042479 eV  dr2=7.98e0  M=0.000 μB ∫|m|=2.611 μB
SCF iter  11: F=-81708.874289 eV  dr2=2.82e-5  M=0.000 μB ∫|m|=0.030 μB
SCF iter  20: F=-81708.874372 eV  dr2=1.19e-11  M=0.000 μB ∫|m|=0.000 μB
SCF converged after 20 iterations
Magnetization: 0.0000 μB (82.0000 up, 82.0000 down)
Absolute magnetization: 0.0000 μB (∫|ρ↑−ρ↓|, with the PAW one-centre terms)
E sigma→0 (E₀):  -81708.874372 eV

Our DFT code, spin-polarised r²SCAN, polymorph S127, seeded moments: parallel (some lines and columns)
Crystal: 20 atoms, lattice volume = 329.149 Å³
Starting moments: Σ|m| = 20 μB on 20 of 20 sites
SCF iter   1: F=-81688.614421 eV  dr2=3.26e1  M=0.333 μB ∫|m|=2.389 μB
SCF iter   2: F=-81703.629257 eV  dr2=1.06e1  M=0.000 μB ∫|m|=1.804 μB
SCF iter  11: F=-81708.653994 eV  dr2=3.97e-5  M=0.000 μB ∫|m|=0.015 μB
SCF iter  20: F=-81708.654034 eV  dr2=5.08e-11  M=0.000 μB ∫|m|=0.000 μB
SCF converged after 20 iterations
Magnetization: 0.0000 μB (82.0000 up, 82.0000 down)
Absolute magnetization: 0.0000 μB (∫|ρ↑−ρ↓|, with the PAW one-centre terms)
E sigma→0 (E₀):  -81708.654034 eV

Our DFT code, spin-polarised r²SCAN, polymorph S127, seeded moments: opposed 1 (some lines and columns)
Crystal: 20 atoms, lattice volume = 329.149 Å³
Starting moments: Σ|m| = 20 μB on 20 of 20 sites
SCF iter   1: F=-81690.015735 eV  dr2=3.07e1  M=0.000 μB ∫|m|=3.721 μB
SCF iter   2: F=-81702.984806 eV  dr2=1.08e1  M=0.000 μB ∫|m|=3.006 μB
SCF iter  11: F=-81708.653978 eV  dr2=3.22e-5  M=0.000 μB ∫|m|=0.023 μB
SCF iter  20: F=-81708.654034 eV  dr2=2.28e-11  M=0.000 μB ∫|m|=0.000 μB
SCF converged after 20 iterations
Magnetization: 0.0000 μB (82.0000 up, 82.0000 down)
Absolute magnetization: 0.0000 μB (∫|ρ↑−ρ↓|, with the PAW one-centre terms)
E sigma→0 (E₀):  -81708.654034 eV

Our DFT code, spin-polarised r²SCAN, polymorph S127, seeded moments: opposed 2 (some lines and columns)
Crystal: 20 atoms, lattice volume = 329.149 Å³
Starting moments: Σ|m| = 20 μB on 20 of 20 sites
SCF iter   1: F=-81690.242093 eV  dr2=3.06e1  M=0.000 μB ∫|m|=3.197 μB
SCF iter   2: F=-81703.013215 eV  dr2=1.09e1  M=0.000 μB ∫|m|=2.590 μB
SCF iter  11: F=-81708.653952 eV  dr2=3.74e-5  M=0.000 μB ∫|m|=0.029 μB
SCF iter  20: F=-81708.654034 eV  dr2=2.34e-11  M=0.000 μB ∫|m|=0.000 μB
SCF converged after 20 iterations
Magnetization: 0.0000 μB (82.0000 up, 82.0000 down)
Absolute magnetization: 0.0000 μB (∫|ρ↑−ρ↓|, with the PAW one-centre terms)
E sigma→0 (E₀):  -81708.654034 eV

Our DFT code, spin-polarised r²SCAN, polymorph S197, seeded moments: parallel (some lines and columns)
Crystal: 20 atoms, lattice volume = 322.981 Å³
Starting moments: Σ|m| = 20 μB on 20 of 20 sites
SCF iter   1: F=-81690.673332 eV  dr2=3.02e1  M=0.167 μB ∫|m|=2.333 μB
SCF iter   2: F=-81703.403172 eV  dr2=1.07e1  M=0.000 μB ∫|m|=1.786 μB
SCF iter  10: F=-81708.576509 eV  dr2=8.12e-5  M=0.000 μB ∫|m|=0.097 μB
SCF iter  19: F=-81708.577278 eV  dr2=2.40e-10  M=0.000 μB ∫|m|=0.000 μB
SCF converged after 19 iterations
Magnetization: 0.0000 μB (82.0000 up, 82.0000 down)
Absolute magnetization: 0.0000 μB (∫|ρ↑−ρ↓|, with the PAW one-centre terms)
E sigma→0 (E₀):  -81708.577278 eV

Our DFT code, spin-polarised r²SCAN, polymorph S197, seeded moments: opposed 1 (some lines and columns)
Crystal: 20 atoms, lattice volume = 322.981 Å³
Starting moments: Σ|m| = 20 μB on 20 of 20 sites
SCF iter   1: F=-81691.000771 eV  dr2=2.93e1  M=0.000 μB ∫|m|=3.656 μB
SCF iter   2: F=-81702.888120 eV  dr2=1.07e1  M=0.000 μB ∫|m|=2.959 μB
SCF iter  11: F=-81708.577190 eV  dr2=4.05e-5  M=0.000 μB ∫|m|=0.029 μB
SCF iter  20: F=-81708.577278 eV  dr2=2.54e-11  M=0.000 μB ∫|m|=0.000 μB
SCF converged after 20 iterations
Magnetization: 0.0000 μB (82.0000 up, 82.0000 down)
Absolute magnetization: 0.0000 μB (∫|ρ↑−ρ↓|, with the PAW one-centre terms)
E sigma→0 (E₀):  -81708.577278 eV

Our DFT code, spin-polarised r²SCAN, polymorph S197, seeded moments: opposed 2 (some lines and columns)
Crystal: 20 atoms, lattice volume = 322.981 Å³
Starting moments: Σ|m| = 20 μB on 20 of 20 sites
SCF iter   1: F=-81691.278351 eV  dr2=2.91e1  M=0.000 μB ∫|m|=3.159 μB
SCF iter   2: F=-81702.984471 eV  dr2=1.07e1  M=0.000 μB ∫|m|=2.572 μB
SCF iter  11: F=-81708.577145 eV  dr2=4.23e-5  M=0.000 μB ∫|m|=0.039 μB
SCF iter  20: F=-81708.577278 eV  dr2=1.86e-11  M=0.000 μB ∫|m|=0.000 μB
SCF converged after 20 iterations
Magnetization: 0.0000 μB (82.0000 up, 82.0000 down)
Absolute magnetization: 0.0000 μB (∫|ρ↑−ρ↓|, with the PAW one-centre terms)
E sigma→0 (E₀):  -81708.577278 eV

Our DFT code, spin-polarised r²SCAN, polymorph S25, seeded moments: parallel (some lines and columns)
Crystal: 40 atoms, lattice volume = 636.760 Å³
Starting moments: Σ|m| = 40 μB on 40 of 40 sites
SCF iter   1: F=-163396.089919 eV  dr2=4.21e1  M=0.000 μB ∫|m|=4.773 μB
SCF iter   2: F=-163410.207481 eV  dr2=1.66e1  M=0.000 μB ∫|m|=3.612 μB
SCF iter  11: F=-163417.680902 eV  dr2=3.63e-5  M=0.000 μB ∫|m|=0.037 μB
SCF iter  20: F=-163417.680984 eV  dr2=1.40e-11  M=0.000 μB ∫|m|=0.000 μB
SCF converged after 20 iterations
Magnetization: 0.0000 μB (164.0000 up, 164.0000 down)
Absolute magnetization: 0.0000 μB (∫|ρ↑−ρ↓|, with the PAW one-centre terms)
E sigma→0 (E₀):  -163417.680984 eV

Our DFT code, spin-polarised r²SCAN, polymorph S25, seeded moments: opposed 1 (some lines and columns)
Crystal: 40 atoms, lattice volume = 636.760 Å³
Starting moments: Σ|m| = 40 μB on 40 of 40 sites
SCF iter   1: F=-163394.832912 eV  dr2=4.19e1  M=0.000 μB ∫|m|=7.068 μB
SCF iter   2: F=-163409.250580 eV  dr2=1.66e1  M=0.000 μB ∫|m|=5.763 μB
SCF iter  11: F=-163417.680796 eV  dr2=7.20e-5  M=0.000 μB ∫|m|=0.062 μB
SCF iter  20: F=-163417.680984 eV  dr2=2.63e-11  M=0.000 μB ∫|m|=0.000 μB
SCF converged after 20 iterations
Magnetization: 0.0000 μB (164.0000 up, 164.0000 down)
Absolute magnetization: 0.0000 μB (∫|ρ↑−ρ↓|, with the PAW one-centre terms)
E sigma→0 (E₀):  -163417.680984 eV

Our DFT code, spin-polarised r²SCAN, polymorph S25, seeded moments: opposed 2 (some lines and columns)
Crystal: 40 atoms, lattice volume = 636.760 Å³
Starting moments: Σ|m| = 40 μB on 40 of 40 sites
SCF iter   1: F=-163395.175406 eV  dr2=4.19e1  M=0.000 μB ∫|m|=5.998 μB
SCF iter   2: F=-163409.531097 eV  dr2=1.66e1  M=0.000 μB ∫|m|=4.857 μB
SCF iter  11: F=-163417.680785 eV  dr2=7.24e-5  M=0.000 μB ∫|m|=0.064 μB
SCF iter  20: F=-163417.680984 eV  dr2=3.33e-11  M=0.000 μB ∫|m|=0.000 μB
SCF converged after 20 iterations
Magnetization: 0.0000 μB (164.0000 up, 164.0000 down)
Absolute magnetization: 0.0000 μB (∫|ρ↑−ρ↓|, with the PAW one-centre terms)
E sigma→0 (E₀):  -163417.680984 eV

Our DFT code, spin-polarised r²SCAN, polymorph F1 (state F1-1), seeded moments: parallel (some lines and columns)
Crystal: 40 atoms, lattice volume = 640.989 Å³
Starting moments: Σ|m| = 40 μB on 40 of 40 sites
SCF iter   1: F=-163398.070420 eV  dr2=3.99e1  M=0.000 μB ∫|m|=4.717 μB
SCF iter   2: F=-163410.771695 eV  dr2=1.61e1  M=0.000 μB ∫|m|=3.602 μB
SCF iter  11: F=-163417.774486 eV  dr2=3.54e-5  M=0.000 μB ∫|m|=0.045 μB
SCF iter  20: F=-163417.774596 eV  dr2=7.05e-12  M=0.000 μB ∫|m|=0.000 μB
SCF converged after 20 iterations
Magnetization: 0.0000 μB (164.0000 up, 164.0000 down)
Absolute magnetization: 0.0000 μB (∫|ρ↑−ρ↓|, with the PAW one-centre terms)
E sigma→0 (E₀):  -163417.774596 eV

Our DFT code, spin-polarised r²SCAN, polymorph F1 (state F1-1), seeded moments: opposed 1 (some lines and columns)
Crystal: 40 atoms, lattice volume = 640.989 Å³
Starting moments: Σ|m| = 40 μB on 40 of 40 sites
SCF iter   1: F=-163397.094476 eV  dr2=3.95e1  M=0.000 μB ∫|m|=6.678 μB
SCF iter   2: F=-163409.916115 eV  dr2=1.60e1  M=0.000 μB ∫|m|=5.478 μB
SCF iter  11: F=-163417.774438 eV  dr2=4.51e-5  M=0.000 μB ∫|m|=0.057 μB
SCF iter  20: F=-163417.774596 eV  dr2=1.84e-11  M=0.000 μB ∫|m|=0.000 μB
SCF converged after 20 iterations
Magnetization: 0.0000 μB (164.0000 up, 164.0000 down)
Absolute magnetization: 0.0000 μB (∫|ρ↑−ρ↓|, with the PAW one-centre terms)
E sigma→0 (E₀):  -163417.774596 eV

Our DFT code, spin-polarised r²SCAN, polymorph F1 (state F1-1), seeded moments: opposed 2 (some lines and columns)
Crystal: 40 atoms, lattice volume = 640.989 Å³
Starting moments: Σ|m| = 40 μB on 40 of 40 sites
SCF iter   1: F=-163397.378194 eV  dr2=3.95e1  M=0.000 μB ∫|m|=5.772 μB
SCF iter   2: F=-163410.209407 eV  dr2=1.60e1  M=0.000 μB ∫|m|=4.681 μB
SCF iter  11: F=-163417.774430 eV  dr2=4.70e-5  M=0.000 μB ∫|m|=0.061 μB
SCF iter  20: F=-163417.774596 eV  dr2=1.80e-11  M=0.000 μB ∫|m|=0.000 μB
SCF converged after 20 iterations
Magnetization: 0.0000 μB (164.0000 up, 164.0000 down)
Absolute magnetization: 0.0000 μB (∫|ρ↑−ρ↓|, with the PAW one-centre terms)
E sigma→0 (E₀):  -163417.774596 eV

Our DFT code, spin-polarised r²SCAN, polymorph S14, seeded moments: parallel (some lines and columns)
Crystal: 40 atoms, lattice volume = 641.213 Å³
Starting moments: Σ|m| = 40 μB on 40 of 40 sites
SCF iter   1: F=-163397.724314 eV  dr2=4.09e1  M=0.000 μB ∫|m|=4.714 μB
SCF iter   2: F=-163410.548945 eV  dr2=1.66e1  M=0.000 μB ∫|m|=3.596 μB
SCF iter  11: F=-163417.778175 eV  dr2=4.01e-5  M=0.000 μB ∫|m|=0.046 μB
SCF iter  20: F=-163417.778296 eV  dr2=9.67e-12  M=0.000 μB ∫|m|=0.000 μB
SCF converged after 20 iterations
Magnetization: 0.0000 μB (164.0000 up, 164.0000 down)
Absolute magnetization: 0.0000 μB (∫|ρ↑−ρ↓|, with the PAW one-centre terms)
E sigma→0 (E₀):  -163417.778296 eV

Our DFT code, spin-polarised r²SCAN, polymorph S14, seeded moments: opposed 1 (some lines and columns)
Crystal: 40 atoms, lattice volume = 641.213 Å³
Starting moments: Σ|m| = 40 μB on 40 of 40 sites
SCF iter   1: F=-163396.926296 eV  dr2=4.03e1  M=0.000 μB ∫|m|=6.979 μB
SCF iter   2: F=-163409.722633 eV  dr2=1.66e1  M=0.000 μB ∫|m|=5.710 μB
SCF iter  11: F=-163417.778173 eV  dr2=5.06e-5  M=0.000 μB ∫|m|=0.048 μB
SCF iter  20: F=-163417.778296 eV  dr2=2.06e-11  M=0.000 μB ∫|m|=0.000 μB
SCF converged after 20 iterations
Magnetization: 0.0000 μB (164.0000 up, 164.0000 down)
Absolute magnetization: 0.0000 μB (∫|ρ↑−ρ↓|, with the PAW one-centre terms)
E sigma→0 (E₀):  -163417.778296 eV

Our DFT code, spin-polarised r²SCAN, polymorph S14, seeded moments: opposed 2 (some lines and columns)
Crystal: 40 atoms, lattice volume = 641.213 Å³
Starting moments: Σ|m| = 40 μB on 40 of 40 sites
SCF iter   1: F=-163397.197531 eV  dr2=4.03e1  M=0.000 μB ∫|m|=5.894 μB
SCF iter   2: F=-163409.980978 eV  dr2=1.66e1  M=0.000 μB ∫|m|=4.789 μB
SCF iter  11: F=-163417.778132 eV  dr2=5.68e-5  M=0.000 μB ∫|m|=0.058 μB
SCF iter  20: F=-163417.778296 eV  dr2=2.25e-11  M=0.000 μB ∫|m|=0.000 μB
SCF converged after 20 iterations
Magnetization: 0.0000 μB (164.0000 up, 164.0000 down)
Absolute magnetization: 0.0000 μB (∫|ρ↑−ρ↓|, with the PAW one-centre terms)
E sigma→0 (E₀):  -163417.778296 eV

Our DFT code, spin-polarised r²SCAN, polymorph S15, seeded moments: parallel (some lines and columns)
Crystal: 40 atoms, lattice volume = 638.988 Å³
Starting moments: Σ|m| = 40 μB on 40 of 40 sites
SCF iter   1: F=-163397.641242 eV  dr2=4.09e1  M=0.000 μB ∫|m|=4.705 μB
SCF iter   2: F=-163410.514495 eV  dr2=1.67e1  M=0.000 μB ∫|m|=3.583 μB
SCF iter  11: F=-163417.754470 eV  dr2=4.22e-5  M=0.000 μB ∫|m|=0.047 μB
SCF iter  20: F=-163417.754597 eV  dr2=1.04e-11  M=0.000 μB ∫|m|=0.000 μB
SCF converged after 20 iterations
Magnetization: 0.0000 μB (164.0000 up, 164.0000 down)
Absolute magnetization: 0.0000 μB (∫|ρ↑−ρ↓|, with the PAW one-centre terms)
E sigma→0 (E₀):  -163417.754597 eV

Our DFT code, spin-polarised r²SCAN, polymorph S15, seeded moments: opposed 1 (some lines and columns)
Crystal: 40 atoms, lattice volume = 638.988 Å³
Starting moments: Σ|m| = 40 μB on 40 of 40 sites
SCF iter   1: F=-163396.864271 eV  dr2=4.03e1  M=0.000 μB ∫|m|=6.968 μB
SCF iter   2: F=-163409.689662 eV  dr2=1.66e1  M=0.000 μB ∫|m|=5.700 μB
SCF iter  11: F=-163417.754472 eV  dr2=5.35e-5  M=0.000 μB ∫|m|=0.048 μB
SCF iter  20: F=-163417.754597 eV  dr2=1.95e-11  M=0.000 μB ∫|m|=0.000 μB
SCF converged after 20 iterations
Magnetization: 0.0000 μB (164.0000 up, 164.0000 down)
Absolute magnetization: 0.0000 μB (∫|ρ↑−ρ↓|, with the PAW one-centre terms)
E sigma→0 (E₀):  -163417.754597 eV

Our DFT code, spin-polarised r²SCAN, polymorph S15, seeded moments: opposed 2 (some lines and columns)
Crystal: 40 atoms, lattice volume = 638.988 Å³
Starting moments: Σ|m| = 40 μB on 40 of 40 sites
SCF iter   1: F=-163396.892909 eV  dr2=4.06e1  M=0.000 μB ∫|m|=5.895 μB
SCF iter   2: F=-163409.912374 eV  dr2=1.66e1  M=0.000 μB ∫|m|=4.756 μB
SCF iter  11: F=-163417.754436 eV  dr2=5.74e-5  M=0.000 μB ∫|m|=0.056 μB
SCF iter  20: F=-163417.754597 eV  dr2=2.48e-11  M=0.000 μB ∫|m|=0.000 μB
SCF converged after 20 iterations
Magnetization: 0.0000 μB (164.0000 up, 164.0000 down)
Absolute magnetization: 0.0000 μB (∫|ρ↑−ρ↓|, with the PAW one-centre terms)
E sigma→0 (E₀):  -163417.754597 eV

Our DFT code, spin-polarised r²SCAN, polymorph S18, seeded moments: parallel (some lines and columns)
Crystal: 40 atoms, lattice volume = 640.168 Å³
Starting moments: Σ|m| = 40 μB on 40 of 40 sites
SCF iter   1: F=-163397.469985 eV  dr2=4.11e1  M=0.000 μB ∫|m|=4.703 μB
SCF iter   2: F=-163410.450181 eV  dr2=1.67e1  M=0.000 μB ∫|m|=3.589 μB
SCF iter  11: F=-163417.704211 eV  dr2=3.29e-5  M=0.000 μB ∫|m|=0.040 μB
SCF iter  20: F=-163417.704301 eV  dr2=1.02e-11  M=0.000 μB ∫|m|=0.000 μB
SCF converged after 20 iterations
Magnetization: 0.0000 μB (164.0000 up, 164.0000 down)
Absolute magnetization: 0.0000 μB (∫|ρ↑−ρ↓|, with the PAW one-centre terms)
E sigma→0 (E₀):  -163417.704301 eV

Our DFT code, spin-polarised r²SCAN, polymorph S18, seeded moments: opposed 1 (some lines and columns)
Crystal: 40 atoms, lattice volume = 640.168 Å³
Starting moments: Σ|m| = 40 μB on 40 of 40 sites
SCF iter   1: F=-163396.820052 eV  dr2=4.04e1  M=0.000 μB ∫|m|=6.812 μB
SCF iter   2: F=-163409.690660 eV  dr2=1.66e1  M=0.000 μB ∫|m|=5.566 μB
SCF iter  11: F=-163417.704166 eV  dr2=5.38e-5  M=0.000 μB ∫|m|=0.051 μB
SCF iter  20: F=-163417.704301 eV  dr2=2.01e-11  M=0.000 μB ∫|m|=0.000 μB
SCF converged after 20 iterations
Magnetization: 0.0000 μB (164.0000 up, 164.0000 down)
Absolute magnetization: 0.0000 μB (∫|ρ↑−ρ↓|, with the PAW one-centre terms)
E sigma→0 (E₀):  -163417.704301 eV

Our DFT code, spin-polarised r²SCAN, polymorph S18, seeded moments: opposed 2 (some lines and columns)
Crystal: 40 atoms, lattice volume = 640.168 Å³
Starting moments: Σ|m| = 40 μB on 40 of 40 sites
SCF iter   1: F=-163396.907612 eV  dr2=4.06e1  M=0.000 μB ∫|m|=6.038 μB
SCF iter   2: F=-163409.823669 eV  dr2=1.66e1  M=0.000 μB ∫|m|=4.906 μB
SCF iter  11: F=-163417.704138 eV  dr2=6.02e-5  M=0.000 μB ∫|m|=0.057 μB
SCF iter  20: F=-163417.704301 eV  dr2=2.65e-11  M=0.000 μB ∫|m|=0.000 μB
SCF converged after 20 iterations
Magnetization: 0.0000 μB (164.0000 up, 164.0000 down)
Absolute magnetization: 0.0000 μB (∫|ρ↑−ρ↓|, with the PAW one-centre terms)
E sigma→0 (E₀):  -163417.704301 eV

Our DFT code, spin-polarised r²SCAN, polymorph S22, seeded moments: parallel (some lines and columns)
Crystal: 40 atoms, lattice volume = 640.330 Å³
Starting moments: Σ|m| = 40 μB on 40 of 40 sites
SCF iter   1: F=-163397.499015 eV  dr2=4.10e1  M=0.000 μB ∫|m|=4.697 μB
SCF iter   2: F=-163410.477667 eV  dr2=1.66e1  M=0.000 μB ∫|m|=3.586 μB
SCF iter  11: F=-163417.694378 eV  dr2=3.81e-5  M=0.000 μB ∫|m|=0.042 μB
SCF iter  20: F=-163417.694482 eV  dr2=8.40e-12  M=0.000 μB ∫|m|=0.000 μB
SCF converged after 20 iterations
Magnetization: 0.0000 μB (164.0000 up, 164.0000 down)
Absolute magnetization: 0.0000 μB (∫|ρ↑−ρ↓|, with the PAW one-centre terms)
E sigma→0 (E₀):  -163417.694482 eV

Our DFT code, spin-polarised r²SCAN, polymorph S22, seeded moments: opposed 1 (some lines and columns)
Crystal: 40 atoms, lattice volume = 640.330 Å³
Starting moments: Σ|m| = 40 μB on 40 of 40 sites
SCF iter   1: F=-163396.710956 eV  dr2=4.04e1  M=0.000 μB ∫|m|=6.967 μB
SCF iter   2: F=-163409.648701 eV  dr2=1.66e1  M=0.000 μB ∫|m|=5.703 μB
SCF iter  11: F=-163417.694371 eV  dr2=4.84e-5  M=0.000 μB ∫|m|=0.045 μB
SCF iter  20: F=-163417.694482 eV  dr2=2.32e-11  M=0.000 μB ∫|m|=0.000 μB
SCF converged after 20 iterations
Magnetization: 0.0000 μB (164.0000 up, 164.0000 down)
Absolute magnetization: 0.0000 μB (∫|ρ↑−ρ↓|, with the PAW one-centre terms)
E sigma→0 (E₀):  -163417.694482 eV

Our DFT code, spin-polarised r²SCAN, polymorph S22, seeded moments: opposed 2 (some lines and columns)
Crystal: 40 atoms, lattice volume = 640.330 Å³
Starting moments: Σ|m| = 40 μB on 40 of 40 sites
SCF iter   1: F=-163396.752223 eV  dr2=4.07e1  M=0.000 μB ∫|m|=6.194 μB
SCF iter   2: F=-163409.828691 eV  dr2=1.66e1  M=0.000 μB ∫|m|=5.031 μB
SCF iter  11: F=-163417.694343 eV  dr2=5.73e-5  M=0.000 μB ∫|m|=0.051 μB
SCF iter  20: F=-163417.694482 eV  dr2=2.40e-11  M=0.000 μB ∫|m|=0.000 μB
SCF converged after 20 iterations
Magnetization: 0.0000 μB (164.0000 up, 164.0000 down)
Absolute magnetization: 0.0000 μB (∫|ρ↑−ρ↓|, with the PAW one-centre terms)
E sigma→0 (E₀):  -163417.694482 eV

Our DFT code, spin-polarised r²SCAN, polymorph S241, seeded moments: parallel (some lines and columns)
Crystal: 40 atoms, lattice volume = 644.038 Å³
Starting moments: Σ|m| = 40 μB on 40 of 40 sites
SCF iter   1: F=-163380.335689 eV  dr2=6.21e1  M=0.119 μB ∫|m|=4.762 μB
SCF iter   2: F=-163406.343571 eV  dr2=2.21e1  M=0.000 μB ∫|m|=3.636 μB
SCF iter  11: F=-163417.240529 eV  dr2=5.64e-5  M=0.000 μB ∫|m|=0.055 μB
SCF iter  20: F=-163417.240694 eV  dr2=6.40e-11  M=0.000 μB ∫|m|=0.000 μB
SCF converged after 20 iterations
Magnetization: 0.0000 μB (164.0000 up, 164.0000 down)
Absolute magnetization: 0.0000 μB (∫|ρ↑−ρ↓|, with the PAW one-centre terms)
E sigma→0 (E₀):  -163417.240694 eV

Our DFT code, spin-polarised r²SCAN, polymorph S241, seeded moments: opposed 1 (some lines and columns)
Crystal: 40 atoms, lattice volume = 644.038 Å³
Starting moments: Σ|m| = 40 μB on 40 of 40 sites
SCF iter   1: F=-163380.323219 eV  dr2=6.08e1  M=0.000 μB ∫|m|=6.868 μB
SCF iter   2: F=-163405.578896 eV  dr2=2.19e1  M=0.000 μB ∫|m|=5.604 μB
SCF iter  11: F=-163417.240515 eV  dr2=7.58e-5  M=0.000 μB ∫|m|=0.060 μB
SCF iter  20: F=-163417.240694 eV  dr2=4.94e-11  M=0.000 μB ∫|m|=0.000 μB
SCF converged after 20 iterations
Magnetization: 0.0000 μB (164.0000 up, 164.0000 down)
Absolute magnetization: 0.0000 μB (∫|ρ↑−ρ↓|, with the PAW one-centre terms)
E sigma→0 (E₀):  -163417.240694 eV

Our DFT code, spin-polarised r²SCAN, polymorph S241, seeded moments: opposed 2 (some lines and columns)
Crystal: 40 atoms, lattice volume = 644.038 Å³
Starting moments: Σ|m| = 40 μB on 40 of 40 sites
SCF iter   1: F=-163380.248167 eV  dr2=6.13e1  M=0.000 μB ∫|m|=5.809 μB
SCF iter   2: F=-163405.804856 eV  dr2=2.20e1  M=0.000 μB ∫|m|=4.681 μB
SCF iter  11: F=-163417.240483 eV  dr2=7.43e-5  M=0.000 μB ∫|m|=0.066 μB
SCF iter  20: F=-163417.240694 eV  dr2=4.37e-11  M=0.000 μB ∫|m|=0.000 μB
SCF converged after 20 iterations
Magnetization: 0.0000 μB (164.0000 up, 164.0000 down)
Absolute magnetization: 0.0000 μB (∫|ρ↑−ρ↓|, with the PAW one-centre terms)
E sigma→0 (E₀):  -163417.240694 eV

Our DFT code, spin-polarised r²SCAN, polymorph S80, seeded moments: parallel (some lines and columns)
Crystal: 60 atoms, lattice volume = 985.478 Å³
Starting moments: Σ|m| = 60 μB on 60 of 60 sites
SCF iter   1: F=-245058.610671 eV  dr2=1.04e2  M=1.560 μB ∫|m|=7.321 μB
SCF iter   2: F=-245095.066422 eV  dr2=5.35e1  M=0.039 μB ∫|m|=5.420 μB
SCF iter  11: F=-245126.193831 eV  dr2=1.35e-4  M=0.000 μB ∫|m|=0.172 μB
SCF iter  20: F=-245126.194698 eV  dr2=2.45e-10  M=0.000 μB ∫|m|=0.000 μB
SCF converged after 20 iterations
Magnetization: 0.0000 μB (246.0000 up, 246.0000 down)
Absolute magnetization: 0.0001 μB (∫|ρ↑−ρ↓|, with the PAW one-centre terms)
E sigma→0 (E₀):  -245126.194698 eV

Our DFT code, spin-polarised r²SCAN, polymorph S80, seeded moments: opposed 1 (some lines and columns)
Crystal: 60 atoms, lattice volume = 985.478 Å³
Starting moments: Σ|m| = 60 μB on 60 of 60 sites
SCF iter   1: F=-245068.540722 eV  dr2=9.29e1  M=0.003 μB ∫|m|=9.890 μB
SCF iter   2: F=-245109.288325 eV  dr2=3.17e1  M=0.000 μB ∫|m|=7.855 μB
SCF iter  11: F=-245126.194547 eV  dr2=1.07e-4  M=0.000 μB ∫|m|=0.058 μB
SCF iter  20: F=-245126.194698 eV  dr2=1.02e-10  M=0.000 μB ∫|m|=0.000 μB
SCF converged after 20 iterations
Magnetization: 0.0000 μB (246.0000 up, 246.0000 down)
Absolute magnetization: 0.0000 μB (∫|ρ↑−ρ↓|, with the PAW one-centre terms)
E sigma→0 (E₀):  -245126.194698 eV

Our DFT code, spin-polarised r²SCAN, polymorph S80, seeded moments: opposed 2 (some lines and columns)
Crystal: 60 atoms, lattice volume = 985.478 Å³
Starting moments: Σ|m| = 60 μB on 60 of 60 sites
SCF iter   1: F=-245067.780635 eV  dr2=9.37e1  M=-0.020 μB ∫|m|=9.488 μB
SCF iter   2: F=-245109.597585 eV  dr2=3.15e1  M=0.000 μB ∫|m|=7.529 μB
SCF iter  11: F=-245126.194534 eV  dr2=1.18e-4  M=0.000 μB ∫|m|=0.060 μB
SCF iter  20: F=-245126.194698 eV  dr2=8.51e-11  M=0.000 μB ∫|m|=0.000 μB
SCF converged after 20 iterations
Magnetization: 0.0000 μB (246.0000 up, 246.0000 down)
Absolute magnetization: 0.0000 μB (∫|ρ↑−ρ↓|, with the PAW one-centre terms)
E sigma→0 (E₀):  -245126.194698 eV
